# Carrier masses: Ra2HoIn2I13, polymorph S6

The nominal charges in Ra2HoIn2I13 are Ra +2, Ho +3, In +3 and I -1.

Band edges (VASP, r²SCAN without spin–orbit coupling; interpolated by BoltzTraP2)
| State | Share that it stands for at 300 K | k-points | Valence top (eV) | Conduction bottom (eV) | Gap (eV) | Fit's miss at held-out points (meV) |
| --- | --- | --- | --- | --- | --- | --- |
| S6 | 1.00 | 20 | 0.923 | 3.487 | 2.564 | 3.8 |

Effective masses at 300 K and a net doping of 10¹⁷ per cm³, in mₑ (BoltzTraP2; the conductivity mass is the harmonic mean of three perpendicular axes; k and [u v w], a lattice direction within 8°, refer to the cell that was run, which may be oblique and unlike the conventional one, and directions in round brackets are Cartesian in its frame; ± is the largest change with a tenth of the k-points left out)
| State | Carriers | Edge's character in the run that relaxed the cell | Edge at k | Valleys there, with spin | Band's width (eV) | Conductivity mass | Lightest | Heaviest | Density-of-states mass |
| --- | --- | --- | --- | --- | --- | --- | --- | --- | --- |
| S6 | holes | I p 97% | (0.5, 0, 0) | 2 | 0.04 | over 30 | 26 along [2 1 0] | over 30 along [0 1 2] | flat |
| S6 | electrons | In s 47%, I p 39% | (0, 0, 0) | 2 | 0.13 | 3.78 ± 0.04 | 1.8 along [0 1 0] | 23 along [0 0 1] | 2.1 |

The undoped crystal, with the gap for atoms at rest as these bands have it
| State | T (K) | Gap (eV) | N_c (per cm³) | N_v (per cm³) | Carriers of each kind (per cm³) |
| --- | --- | --- | --- | --- | --- |
| S6 | 300 | 2.56 | 7.8×10¹⁹ | 6.5×10²⁰ | 0.065 |
| S6 | 600 | 2.56 | 2.9×10²⁰ | 1.3×10²¹ | 1.1×10¹⁰ |
| S6 | 900 | 2.56 | 5.3×10²⁰ | 2.0×10²¹ | 6.8×10¹³ |

No mobility from the Boltzmann equation
For holes: The holes' conductivity mass is over 3 electron masses, so they would go only about an atomic spacing between collisions, and band transport doesn't describe them.
For electrons: The electrons' conductivity mass is over 3 electron masses, so they would go only about an atomic spacing between collisions, and band transport doesn't describe them.

Wall time and hardware
VASP, r²SCAN, the density and the bands at 20 k-points, with their fit; 54 atoms; 15817 s on 60 CPUs (AMD EPYC)
BoltzTraP2, four fits of the bands with their transport sums; 54 atoms; 13 s on 4 CPUs (AMD EPYC)
BoltzTraP2, one fit with the sums for the Hall factor; 54 atoms; 9 s on 16 CPUs (Intel Xeon)
